# Thermal expansion and heat capacity: BeXe5Cl12, polymorph S42

The nominal charges in BeXe5Cl12 are Be +2, Xe +2 and Cl -1.

The phonons here are calculated in the learned interatomic potential that was used for the structure search.

## Polymorph S42

The structure (P1, 36 atoms) was taken from DFT and relaxed again in the learned potential, since phonons need a structure at rest in the forces that are used. Its volume went from 35.622 to 36.635 Å³ per atom, a change of 2.8%, and the furthest that an atom moved within the cell was 0.413 Å. The conventional cell is then a = 5.157, b = 15.360 and c = 17.434 Å, with α = 73.3°, β = 85.7° and γ = 89.4°.

The force constants come from moving each of the 36 atoms of the primitive cell by ±0.02 Å along three axes, in a supercell of 1188 atoms whose shortest repeat is 37.5 Å. On a mesh of 16×6×6 wave vectors, which avoids Γ, the frequencies reach 21.72 THz and average 4.05 THz. The lowest is 0.05 THz, so none on this mesh is imaginary.

The harmonic modes give the following.

| T (K) | Heat capacity at a fixed cell (J/(K mol of atoms)) | Vibrational entropy (J/(K mol of atoms)) |
| --- | --- | --- |
| 50 | 16.65 | 18.05 |
| 100 | 19.55 | 30.71 |
| 150 | 20.83 | 38.89 |
| 200 | 21.79 | 45.02 |
| 250 | 22.52 | 49.97 |
| 300 | 23.06 | 54.12 |
| 350 | 23.45 | 57.71 |
| 400 | 23.74 | 60.86 |
| 450 | 23.95 | 63.67 |
| 500 | 24.12 | 66.20 |
| 600 | 24.34 | 70.62 |
| 700 | 24.49 | 74.38 |
| 800 | 24.59 | 77.66 |
| 900 | 24.66 | 80.56 |
| 1000 | 24.70 | 83.16 |

As a test, six supercells were drawn from the harmonic phonons' own distribution of displacements, with zero-point motion. This is the rms force that the harmonic constants miss in them, as a share of the whole, at the first of 100, 300 and 600 K where it passes 40%. The test's supercell is smaller than the phonons', and has harmonic constants of its own. A large share need not shift an element's mean frequency much.

| T (K) | All atoms of S42 | Be | Cl | Xe |
| --- | --- | --- | --- | --- |
| 100 | 68% | 22% | 71% | 44% |

Polymorph S42's thermal expansion couldn't be calculated. To first order, warming to 300 K would strain it by 4.0% in the mean and 6.4% along one direction, and that theory is used only up to 1.7% and 3%. On the 16×6×6 mesh that gives the expansion, which can miss softer modes between its points, its lowest interpolated branch reaches 0.05 THz, and so soft a branch can make the strains from warming far too large. For these phonons DFT's structure of S42 was relaxed afresh in the learned potential, which changed it by 2.8% in volume and up to 0.41 Å in an atom's place. The phonons are those of the result, which can differ from the search's structure too. With the force constants interpolated between the supercell's own wave vectors, S42 has imaginary modes down to 0.01i THz, which are left out of any sum that meets them. They may be artefacts of that interpolation. In S42 68% of the rms force at 100 K isn't harmonic, so its values at that temperature and above are rough. No separate long-range electric term is added to the phonons, so the splitting of longitudinal from transverse optical modes is missing at Γ and rough near it. Values above room temperature assume that the phase survives.
